# A shear to the peak of the stress for S2: Ce3Sc5Al8O24

Its self-consistent runs, the preliminary ones and those for corrections included. Energies and band edges depend on the program, functional, cutoff and k-points. A gap that is reported also takes in k-points off these meshes
| Program | Functional | Cutoff (eV) | Cell | Å³/atom | k-points | Energy (eV) | Band edges on its mesh (eV) | Pressure (GPa) | Largest force (eV/Å) |
| --- | --- | --- | --- | --- | --- | --- | --- | --- | --- |
| Our DFT code | r2scan+rvv10 (spin) | 500 | Ce3Sc5Al8O24 | 9.856 | 16 | −48500.80737 | 13.8370 14.4789 | 0.171 | 0.1497 |
| Our DFT code | r2scan+rvv10 (spin) | 500 | Ce3Sc5Al8O24 | 9.863 | 26 | −48500.88776 | 13.8566 14.4802 | −0.002 | 0.0082 |
| Our DFT code | r2scan+rvv10 (spin) | 500 | Ce3Sc5Al8O24 | 9.863 | 52 | −48500.81403 | 13.8580 14.5108 | 0.015 | 0.1363 |
| Our DFT code | r2scan+rvv10 (spin) | 500 | Ce3Sc5Al8O24 | 9.863 | 51 | −48500.80635 | 13.8682 14.4771 | 0.060 | 0.1692 |
| Our DFT code | r2scan+rvv10 (spin) | 500 | Ce3Sc5Al8O24 | 9.863 | 51 | −48500.88768 | 13.8566 14.4810 | −0.002 | 0.0082 |
| Our DFT code | r2scan+rvv10 (spin) | 500 | Ce3Sc5Al8O24 | 9.863 | 51 | −48500.78683 | 13.8464 14.4860 | 0.090 | 0.0007 |
| Our DFT code | r2scan+rvv10 (spin) | 500 | Ce3Sc5Al8O24 | 9.962 | 51 | −48500.76302 | 13.6601 14.3063 | −2.160 | 0.0014 |
| Our DFT code | r2scan+rvv10 (spin) | 500 | Ce3Sc5Al8O24 | 9.962 | 51 | −48500.79462 | 13.6595 14.3236 | −2.135 | 0.0017 |
| Our DFT code | r2scan+rvv10 (spin) | 500 | Ce3Sc5Al8O24 | 9.962 | 51 | −48500.75004 | 13.6598 14.2889 | −1.899 | 0.0018 |
| Our DFT code | r2scan+rvv10 (spin) | 500 | Ce3Sc5Al8O24 | 9.863 | 51 | −48500.84992 | 13.8581 14.4755 | 0.068 | 0.0011 |
| Our DFT code | r2scan+rvv10 (spin) | 500 | Ce3Sc5Al8O24 | 9.863 | 51 | −48500.82632 | 13.8315 14.4858 | 0.043 | 0.0014 |
| Our DFT code | r2scan+rvv10 (spin) | 500 | Ce3Sc5Al8O24 | 9.867 | 51 | −48500.84437 | 13.8371 14.4813 | −0.047 | 0.0009 |
| Our DFT code | r2scan+rvv10 (spin) | 500 | Ce3Sc5Al8O24 | 9.866 | 51 | −48500.78736 | 13.8396 14.4790 | 0.025 | 0.0014 |
| Our DFT code | r2scan+rvv10 (spin) | 500 | Ce3Sc5Al8O24 | 9.866 | 51 | −48500.84456 | 13.8379 14.4816 | −0.034 | 0.0008 |
| Our DFT code | r2scan+rvv10 (spin) | 500 | Ce3Sc5Al8O24 | 9.866 | 51 | −48500.79513 | 13.8414 14.4960 | −0.021 | 0.0008 |
| Our DFT code | r2scan+rvv10 (spin) | 500 | Ce3Sc5Al8O24 | 9.864 | 51 | −48500.79079 | 13.8427 14.4680 | 0.066 | 0.0010 |
| Our DFT code | r2scan+rvv10 (spin) | 500 | Ce3Sc5Al8O24 | 9.865 | 51 | −48500.78736 | 13.8417 14.4817 | 0.046 | 0.0016 |
| Our DFT code | r2scan+rvv10 (spin) | 500 | Ce3Sc5Al8O24 | 9.867 | 51 | −48500.86265 | 13.8439 14.4721 | −0.078 | 0.0017 |
| Our DFT code | r2scan+rvv10 (spin) | 500 | Ce3Sc5Al8O24 | 9.866 | 51 | −48500.75453 | 13.8434 14.4359 | 0.012 | 0.0009 |
| Our DFT code | r2scan+rvv10 (spin) | 500 | Ce3Sc5Al8O24 | 9.865 | 51 | −48500.78738 | 13.8412 14.4814 | 0.047 | 0.0012 |
| Our DFT code | r2scan+rvv10 (spin) | 500 | Ce3Sc5Al8O24 | 9.866 | 51 | −48500.84455 | 13.8383 14.4820 | −0.030 | 0.0005 |
| Our DFT code | r2scan+rvv10 (spin) | 500 | Ce3Sc5Al8O24 | 9.866 | 51 | −48500.79531 | 13.8410 14.4954 | −0.026 | 0.0008 |
| Our DFT code | r2scan+rvv10 (spin) | 500 | Ce3Sc5Al8O24 | 9.865 | 51 | −48500.79528 | 13.8435 14.4956 | 0.015 | 0.0006 |
